# Searches of neighbouring compositions: Ba5Eu2Se4O16

DFT here is VASP in r²SCAN+rVV10. “The potential” is a learned interatomic potential.

Ba6Eu2Se4O17, as DFT relaxed it:
P1; a 7.314, b 7.645, c 9.536, α 74.8, β 78.1, γ 73.3
Ba 0.669 0.001 0.195
Ba 0.419 0.896 0.824
Ba 0.903 0.299 0.807
Ba 0.824 0.149 0.507
Ba 0.276 0.737 0.510
Ba 0.189 0.598 0.200
Eu 0.936 0.816 0.858
Eu 0.158 0.077 0.147
Se 0.789 0.679 0.514
Se 0.403 0.372 0.886
Se 0.304 0.214 0.495
Se 0.691 0.527 0.125
O 0.698 0.058 0.807
O 0.273 0.117 0.361
O 0.606 0.882 0.509
O 0.657 0.519 0.603
O 0.107 0.970 0.672
O 0.401 0.299 0.071
O 0.032 0.957 0.003
O 0.699 0.588 0.938
O 0.008 0.905 0.335
O 0.904 0.689 0.651
O 0.253 0.247 0.867
O 0.090 0.380 0.505
O 0.248 0.590 0.878
O 0.455 0.353 0.398
O 0.850 0.307 0.144
O 0.406 0.840 0.141
O 0.838 0.657 0.139
Ba has 6 to 8 O at 2.55–3.06 Å; Eu has 5 O at 2.17–2.50 Å; Se has 3 O at 1.70–1.73 Å.

The relaxation of Ba6Eu2Se4O17 on the coarser k-mesh, printed by the script:
step   energy/eV  volume/Å³  force/(eV/Å)  pressure/GPa  cycles
   1  -464.24709    488.026        0.7946         1.603     169
   2  -464.36205    497.841        0.6634         0.411      62
   3  -464.41121    484.449        0.2544         0.656      52
   4  -464.43686    488.309        0.2604        -0.361      27
   5  -464.44282    491.675        0.1255        -0.495      26
   6  -464.44914    489.251        0.0841         -0.01      24
   7  -464.45015    487.751        0.0714         0.078      22
   8   -464.4522    487.844        0.0649        -0.059      19
   9  -464.45313    488.416        0.0387        -0.104      17
  10  -464.44347    488.416        0.1916        -0.067       5
  11  -464.41619      478.7        0.1893         0.965      26
  12  -464.45296     488.07        0.1121        -0.088      32
  13  -464.45413    487.191        0.0656         0.084      20
  14  -464.45664    487.763        0.0276         0.008      18

VASP's OSZICAR for Ba6Eu2Se4O17, on the final 4×3×3 k-mesh:
DAV:   8    -0.466880527284E+03    0.18326E+02   -0.44396E+01 19344   0.337E+01    0.507E+01
DAV:   9    -0.465086096067E+03    0.17944E+01   -0.34341E+01 20415   0.313E+01    0.742E+01
DAV:  10    -0.466497346172E+03   -0.14113E+01   -0.33651E+00 18507   0.915E+00    0.814E+01
DAV:  11    -0.466560998211E+03   -0.63652E-01   -0.92251E+00 19128   0.177E+01    0.860E+01
DAV:  12    -0.466899087039E+03   -0.33809E+00   -0.15712E+00 19569   0.541E+00    0.882E+01
DAV:  13    -0.467727444203E+03   -0.82836E+00   -0.39142E-01 20388   0.526E+00    0.928E+01
DAV:  14    -0.466663245203E+03    0.10642E+01   -0.51484E-01 19146   0.865E+00    0.851E+01
DAV:  15    -0.464703438834E+03    0.19598E+01   -0.20432E+00 18111   0.155E+01    0.651E+01
DAV:  16    -0.463800761477E+03    0.90268E+00   -0.17709E+00 19587   0.129E+01    0.410E+01
DAV:  17    -0.464036538510E+03   -0.23578E+00   -0.66061E+00 18849   0.179E+01    0.268E+01
DAV:  18    -0.464123619110E+03   -0.87081E-01   -0.10533E+00 19290   0.520E+00    0.237E+01
DAV:  19    -0.464342587632E+03   -0.21897E+00   -0.48410E-01 19281   0.556E+00    0.206E+01
DAV:  20    -0.464400245243E+03   -0.57658E-01   -0.63949E-01 17706   0.854E+00    0.209E+01
DAV:  21    -0.464477122267E+03   -0.76877E-01   -0.33640E-01 20694   0.380E+00    0.206E+01
DAV:  22    -0.464488232297E+03   -0.11110E-01   -0.53155E-02 18363   0.964E-01    0.194E+01
DAV:  23    -0.464489743076E+03   -0.15108E-02   -0.10069E-02 22710   0.354E-01    0.194E+01
DAV:  24    -0.464489408325E+03    0.33475E-03   -0.32825E-03 20406   0.188E-01    0.194E+01
DAV:  25    -0.464492859117E+03   -0.34508E-02   -0.15881E-03 22044   0.169E-01    0.191E+01
DAV:  26    -0.464489598758E+03    0.32604E-02   -0.92692E-02 18705   0.184E+00    0.144E+01
DAV:  27    -0.464474320585E+03    0.15278E-01   -0.48510E-02 20127   0.137E+00    0.134E+01
DAV:  28    -0.464451566807E+03    0.22754E-01   -0.14997E-01 19092   0.263E+00    0.116E+01
DAV:  29    -0.464453685061E+03   -0.21183E-02   -0.75193E-02 20316   0.150E+00    0.125E+01
DAV:  30    -0.464455456512E+03   -0.17715E-02   -0.78626E-03 18858   0.407E-01    0.120E+01
DAV:  31    -0.464451736027E+03    0.37205E-02   -0.10466E-02 18993   0.903E-01    0.116E+01
DAV:  32    -0.464452240829E+03   -0.50480E-03   -0.55517E-02 19947   0.176E+00    0.108E+01
DAV:  33    -0.464450206382E+03    0.20344E-02   -0.10300E-02 20307   0.590E-01    0.123E+01
DAV:  34    -0.464445266660E+03    0.49397E-02   -0.75974E-03 20937   0.707E-01    0.124E+01
DAV:  35    -0.464449765869E+03   -0.44992E-02   -0.41913E-02 18597   0.223E+00    0.129E+01
DAV:  36    -0.464436989147E+03    0.12777E-01   -0.45858E-02 19191   0.173E+00    0.117E+01
DAV:  37    -0.464443055963E+03   -0.60668E-02   -0.16860E-02 19992   0.811E-01    0.110E+01
DAV:  38    -0.464449211496E+03   -0.61555E-02   -0.14423E-02 20784   0.907E-01    0.910E+00
DAV:  39    -0.464454311501E+03   -0.51000E-02   -0.15935E-02 20334   0.110E+00    0.767E+00
DAV:  40    -0.464451231908E+03    0.30796E-02   -0.69822E-03 20343   0.921E-01    0.678E+00
DAV:  41    -0.464451475948E+03   -0.24404E-03   -0.13834E-02 19695   0.108E+00    0.548E+00
DAV:  42    -0.464452503500E+03   -0.10276E-02   -0.34596E-03 18786   0.259E-01    0.612E+00
DAV:  43    -0.464452603169E+03   -0.99669E-04   -0.44238E-04 20028   0.954E-02    0.626E+00
DAV:  44    -0.464452625405E+03   -0.22236E-04   -0.16284E-04 16842   0.789E-02    0.623E+00
DAV:  45    -0.464456855663E+03   -0.42303E-02   -0.49923E-03 18633   0.587E-01    0.518E+00
DAV:  46    -0.464454043580E+03    0.28121E-02   -0.66519E-03 19929   0.748E-01    0.383E+00
DAV:  47    -0.464454727190E+03   -0.68361E-03   -0.14957E-03 19848   0.202E-01    0.393E+00
DAV:  48    -0.464455669247E+03   -0.94206E-03   -0.31475E-04 17715   0.124E-01    0.371E+00
DAV:  49    -0.464457067109E+03   -0.13979E-02   -0.17000E-03 19290   0.331E-01    0.305E+00
DAV:  50    -0.464456996914E+03    0.70195E-04   -0.73443E-04 20037   0.178E-01    0.291E+00
DAV:  51    -0.464456191824E+03    0.80509E-03   -0.41650E-03 19524   0.571E-01    0.228E+00
DAV:  52    -0.464456354424E+03   -0.16260E-03   -0.69984E-03 19974   0.904E-01    0.165E+00
DAV:  53    -0.464456573529E+03   -0.21911E-03   -0.24973E-03 17130   0.175E-01    0.213E+00
DAV:  54    -0.464456562844E+03    0.10685E-04   -0.16629E-04 15798   0.540E-02    0.223E+00
DAV:  55    -0.464456699162E+03   -0.13632E-03   -0.13956E-04 15159   0.102E-01    0.193E+00
DAV:  56    -0.464456897946E+03   -0.19878E-03   -0.29621E-03 18309   0.506E-01    0.118E+00
DAV:  57    -0.464455630646E+03    0.12673E-02   -0.69268E-03 19560   0.843E-01    0.152E+00
DAV:  58    -0.464456046103E+03   -0.41546E-03   -0.22042E-03 19812   0.341E-01    0.154E+00
DAV:  59    -0.464456113211E+03   -0.67108E-04   -0.11302E-03 20379   0.306E-01    0.144E+00
DAV:  60    -0.464456314412E+03   -0.20120E-03   -0.99210E-04 20010   0.217E-01    0.185E+00
DAV:  61    -0.464456298340E+03    0.16072E-04   -0.22342E-04 16995   0.130E-01    0.200E+00
DAV:  62    -0.464456285479E+03    0.12861E-04   -0.97966E-04 18921   0.323E-01    0.151E+00
DAV:  63    -0.464456313504E+03   -0.28025E-04   -0.42748E-04 18876   0.113E-01    0.150E+00
DAV:  64    -0.464456325294E+03   -0.11789E-04   -0.24993E-04 16707   0.136E-01    0.182E+00
DAV:  65    -0.464456312923E+03    0.12370E-04   -0.20940E-04 17517   0.122E-01    0.168E+00
DAV:  66    -0.464456319866E+03   -0.69421E-05   -0.81424E-05 15078   0.709E-02
   1 F= -.46445632E+03 E0= -.46445632E+03  d E =-.221656E-11  mag=    12.0023

BaO, as DFT relaxed it:
Fm-3m; a 5.522, b 5.522, c 5.522, α 90.0, β 90.0, γ 90.0
Ba 4a 0.000 0.000 0.000
O 4b 0.500 0.000 0.000
Ba has 6 O at 2.76 Å.

The relaxation of BaO on the coarser k-mesh, printed by the script:
step  energy/eV  volume/Å³  force/(eV/Å)  pressure/GPa  cycles
   1   -38.7773     42.511             0        -0.786      10
   2  -38.77823     42.097             0        -0.036      10

VASP's OSZICAR for BaO, on the final 7×7×7 k-mesh:
       N       E                     dE             d eps       ncg     rms          rms(c)
DAV:   1    -0.391787963637E+02   -0.39179E+02   -0.45506E+00  1840   0.563E+00    0.391E+00
DAV:   2    -0.388038422589E+02    0.37495E+00   -0.31919E+00  1936   0.735E+00    0.147E+00
DAV:   3    -0.387804050469E+02    0.23437E-01   -0.15324E-01  1808   0.183E+00    0.409E-01
DAV:   4    -0.387784435471E+02    0.19615E-02   -0.74003E-03  2080   0.539E-01    0.731E-02
DAV:   5    -0.387785032173E+02   -0.59670E-04   -0.31699E-04  1760   0.853E-02    0.468E-02
DAV:   6    -0.387785517079E+02   -0.48491E-04   -0.75481E-05  1984   0.454E-02    0.230E-02
DAV:   7    -0.387785424715E+02    0.92365E-05   -0.14507E-05  1808   0.151E-02    0.677E-03
DAV:   8    -0.387785419918E+02    0.47962E-06   -0.13459E-06  1968   0.588E-03
   1 F= -.38778542E+02 E0= -.38778542E+02  d E =-.312432E-38

BaSeO3, as DFT relaxed it:
P21/m; a 4.688, b 5.627, c 6.776, α 90.0, β 106.8, γ 90.0
Ba 2e 0.342 0.750 0.708
Se 2e 0.932 0.250 0.840
O 4f 0.178 0.985 0.322
O 2e 0.692 0.750 0.121
Ba has 9 O at 2.76–3.06 Å; Se has 3 O at 1.70–1.71 Å.

The relaxation of BaSeO3 on the coarser k-mesh, printed by the script:
step   energy/eV  volume/Å³  force/(eV/Å)  pressure/GPa  cycles
   1  -138.81237    174.856        0.0666        -0.788       8
   2  -138.82493    171.378        0.0679         0.143       9
   3  -138.82684    171.151        0.0089         0.019      10

VASP's OSZICAR for BaSeO3, on the final 5×4×4 k-mesh:
       N       E                     dE             d eps       ncg     rms          rms(c)
DAV:   1    -0.138887655780E+03   -0.13889E+03   -0.27741E+00  4856   0.196E+01    0.197E+00
DAV:   2    -0.138828167714E+03    0.59488E-01   -0.24208E-01  5904   0.640E+00    0.734E-01
DAV:   3    -0.138828961170E+03   -0.79346E-03   -0.40003E-02  4944   0.132E+00    0.392E-01
DAV:   4    -0.138828215352E+03    0.74582E-03   -0.11086E-02  5976   0.992E-01    0.187E-01
DAV:   5    -0.138827770950E+03    0.44440E-03   -0.22244E-03  5088   0.526E-01    0.739E-02
DAV:   6    -0.138827818740E+03   -0.47789E-04   -0.64974E-04  5736   0.182E-01    0.454E-02
DAV:   7    -0.138827834367E+03   -0.15627E-04   -0.10883E-04  5248   0.121E-01    0.152E-02
DAV:   8    -0.138827828926E+03    0.54406E-05   -0.12386E-05  4136   0.556E-02    0.416E-03
DAV:   9    -0.138827827970E+03    0.95596E-06   -0.35058E-06  3056   0.196E-02
   1 F= -.13882783E+03 E0= -.13882783E+03  d E =-.379286E-20

The lowest states of the two searches for Ba6Eu2Se5O19, in the potential:
group  atoms  Å³/atom  meV/atom
P1        64    18.28       0.0
P1        64    18.60       5.5
P1        64    18.07      15.2
P1        64    18.39      16.7
P1        64    18.72      19.3
P1        64    18.36      19.4
P1        64    18.93      20.8
P1        64    17.98      23.7
P1        64    18.28      26.8
P1        64    18.37      33.9
P1        64    18.13      36.6
P1        64    18.62      37.7

The lowest of them:
P1; a 10.348, b 10.359, c 11.290, α 94.1, β 101.7, γ 97.1
Ba 0.911 0.494 0.552
Ba 0.886 0.871 0.766
Ba 0.493 0.271 0.931
Ba 0.981 0.779 0.329
Ba 0.530 0.315 0.327
Ba 0.318 0.584 0.879
Ba 0.937 0.362 0.219
Ba 0.235 0.325 0.500
Ba 0.244 0.938 0.018
Ba 0.253 0.983 0.624
Ba 0.328 0.677 0.293
Ba 0.628 0.966 0.224
Eu 0.260 0.020 0.330
Eu 0.606 0.163 0.589
Eu 0.587 0.562 0.657
Eu 0.912 0.115 0.475
Se 0.914 0.985 0.083
Se 0.247 0.665 0.589
Se 0.224 0.303 0.118
Se 0.666 0.650 0.943
Se 0.687 0.563 0.215
Se 0.113 0.200 0.799
Se 0.648 0.806 0.497
Se 0.830 0.353 0.799
Se 0.042 0.621 0.004
Se 0.519 0.946 0.862
O 0.114 0.087 0.447
O 0.350 0.556 0.649
O 0.682 0.155 0.418
O 0.134 0.656 0.680
O 0.681 0.733 0.822
O 0.312 0.180 0.163
O 0.968 0.040 0.962
O 0.554 0.519 0.863
O 0.684 0.941 0.600
O 0.224 0.843 0.413
O 0.383 0.911 0.227
O 0.864 0.114 0.150
O 0.241 0.124 0.862
O 0.159 0.574 0.462
O 0.828 0.923 0.379
O 0.194 0.313 0.729
O 0.237 0.390 0.255
O 0.564 0.728 0.012
O 0.806 0.503 0.757
O 0.326 0.394 0.047
O 0.061 0.964 0.175
O 0.757 0.707 0.569
O 0.849 0.276 0.666
O 0.208 0.673 0.053
O 0.493 0.061 0.760
O 0.678 0.277 0.802
O 0.400 0.135 0.489
O 0.976 0.315 0.429
O 0.815 0.543 0.329
O 0.659 0.407 0.144
O 0.508 0.723 0.530
O 0.994 0.606 0.137
O 0.560 0.571 0.286
O 0.367 0.850 0.828
O 0.568 0.382 0.552
O 0.993 0.758 0.953
O 0.032 0.078 0.687
O 0.510 0.032 0.994
Ba has 4 to 8 O at 2.42–3.01 Å (uncounted ones from 2.94); Eu has 5 to 7 O at 2.10–2.60 Å (uncounted ones from 2.67); Se has 3 O at 1.67–1.73 Å.

The lowest states of the two searches for Ba4Eu2Se3O13, in the potential:
group  atoms  Å³/atom  meV/atom
P1        44    16.54       0.0
Pc        44    16.39       2.1
Cc        44    16.23       3.7
P1        44    16.75       3.7
P1        44    16.23       3.9
Pc        44    16.31       5.0
P1        22    17.27      29.1
P1        22    17.47      41.0
P1        22    17.26      43.9
P1        44    17.15      45.1
P1        22    16.76      45.4
P1        44    17.46      45.8

The lowest of them:
P1; a 4.424, b 8.817, c 18.896, α 83.8, β 83.4, γ 89.7
Ba 0.813 0.459 0.691
Ba 0.923 0.501 0.470
Ba 0.551 0.828 0.130
Ba 0.701 0.392 0.904
Ba 0.811 0.943 0.691
Ba 0.898 0.002 0.471
Ba 0.551 0.331 0.128
Ba 0.699 0.907 0.909
Eu 0.266 0.179 0.796
Eu 0.997 0.554 0.241
Eu 0.266 0.680 0.798
Eu 0.998 0.055 0.240
Se 0.119 0.615 0.006
Se 0.347 0.222 0.583
Se 0.489 0.783 0.349
Se 0.119 0.112 0.011
Se 0.344 0.717 0.580
Se 0.412 0.275 0.349
O 0.969 0.240 0.576
O 0.387 0.532 0.565
O 0.345 0.247 0.672
O 0.167 0.422 0.349
O 0.485 0.254 0.437
O 0.727 0.632 0.354
O 0.517 0.563 0.200
O 0.152 0.921 0.016
O 0.016 0.813 0.201
O 0.765 0.175 0.803
O 0.245 0.155 0.922
O 0.267 0.430 0.801
O 0.740 0.633 0.005
O 0.962 0.738 0.579
O 0.384 0.030 0.586
O 0.359 0.697 0.670
O 0.734 0.928 0.351
O 0.312 0.769 0.435
O 0.165 0.129 0.350
O 0.518 0.065 0.199
O 0.169 0.428 0.996
O 0.019 0.315 0.198
O 0.773 0.681 0.787
O 0.236 0.694 0.920
O 0.276 0.934 0.781
O 0.742 0.135 0.007
Ba has 4 to 12 O at 2.55–3.31 Å (uncounted ones from 3.06); Eu has 6 O at 2.20–2.48 Å; Se has 3 O at 1.68–1.72 Å.

The lowest states of the two searches for Ba6Eu2Se4O17, in the potential:
group  atoms  Å³/atom  meV/atom
P1        29    16.83       0.0
P1        29    16.83       5.8
C2        29    16.78       5.9
P1        29    16.82       6.3
P1        58    16.93       7.8
P1        58    17.01       8.6
P1        58    18.54      42.4
P1        58    18.58      43.0
P1        58    18.48      46.7
P1        58    18.69      47.1
P1        58    18.22      49.0
P1        58    18.54      51.0

The lowest of them:
P1; a 7.306, b 7.643, c 9.534, α 74.8, β 78.6, γ 73.4
Ba 0.670 0.996 0.195
Ba 0.416 0.901 0.825
Ba 0.901 0.300 0.808
Ba 0.819 0.149 0.510
Ba 0.278 0.740 0.509
Ba 0.191 0.600 0.199
Eu 0.936 0.819 0.857
Eu 0.157 0.075 0.148
Se 0.790 0.677 0.517
Se 0.399 0.374 0.890
Se 0.302 0.216 0.493
Se 0.694 0.526 0.121
O 0.699 0.056 0.802
O 0.287 0.111 0.360
O 0.610 0.879 0.514
O 0.659 0.518 0.604
O 0.110 0.965 0.674
O 0.397 0.297 0.074
O 0.029 0.958 0.004
O 0.702 0.593 0.935
O 0.007 0.911 0.335
O 0.912 0.681 0.650
O 0.250 0.254 0.867
O 0.083 0.370 0.499
O 0.250 0.592 0.884
O 0.445 0.363 0.401
O 0.846 0.306 0.136
O 0.407 0.844 0.139
O 0.840 0.651 0.140
Ba has 6 to 9 O at 2.52–3.09 Å (uncounted ones from 3.15); Eu has 5 or 6 O at 2.15–2.64 Å (uncounted ones from 2.65); Se has 3 O at 1.69–1.71 Å.

The lowest states of the two searches for Ba4Eu2Se4O15, in the potential:
group  atoms  Å³/atom  meV/atom
P1        25    17.59       0.0
P1        50    17.66       4.9
P1        25    17.90       4.9
P1        25    17.46       6.3
P1        50    17.49       6.8
P1        25    17.54       7.9
P1        25    17.23      18.9
P1        25    17.10      23.0
P1        50    17.45      28.2
P1        50    17.31      31.0
P1        25    17.37      34.5
P1        25    17.66      35.9

The lowest of them:
P1; a 6.970, b 7.308, c 9.821, α 108.3, β 103.1, γ 102.4
Ba 0.454 0.861 0.797
Ba 0.840 0.522 0.661
Ba 0.630 0.450 0.997
Ba 0.770 0.098 0.247
Eu 0.057 0.159 0.933
Eu 0.299 0.201 0.600
Se 0.037 0.658 0.345
Se 0.729 0.988 0.562
Se 0.396 0.377 0.345
Se 0.196 0.747 0.055
O 0.046 0.500 0.957
O 0.114 0.839 0.921
O 0.903 0.788 0.266
O 0.297 0.177 0.819
O 0.628 0.141 0.672
O 0.516 0.225 0.408
O 0.436 0.750 0.048
O 0.171 0.291 0.375
O 0.194 0.832 0.517
O 0.781 0.138 0.004
O 0.828 0.894 0.688
O 0.851 0.514 0.384
O 0.509 0.506 0.728
O 0.935 0.165 0.565
O 0.347 0.276 0.155
Ba has 6 to 8 O at 2.51–3.02 Å (uncounted ones from 3.08); Eu has 6 O at 2.16–2.52 Å; Se has 3 O at 1.68–1.71 Å.

The lowest states of the two searches for Ba5Eu2Se5O18, in the potential:
group  atoms  Å³/atom  meV/atom
P1        30    17.29       0.0
P1        30    17.24       7.3
P1        30    17.16       8.4
P1        60    17.41       9.8
P1        60    17.67      10.7
P1        30    17.26      11.7
P1        30    16.91      14.9
P1        30    17.20      22.1
P1        60    17.02      23.3
P1        60    18.34      24.3
P1        30    18.79      24.5
P1        30    17.00      25.3

The lowest of them:
P1; a 7.392, b 7.727, c 9.269, α 80.4, β 86.1, γ 84.6
Ba 0.485 0.137 0.736
Ba 0.704 0.033 0.330
Ba 0.176 0.225 0.190
Ba 0.171 0.786 0.494
Ba 0.935 0.930 0.931
Eu 0.953 0.315 0.569
Eu 0.713 0.392 0.983
Se 0.879 0.621 0.254
Se 0.416 0.857 0.081
Se 0.639 0.662 0.658
Se 0.470 0.411 0.388
Se 0.189 0.488 0.845
O 0.876 0.189 0.099
O 0.391 0.401 0.914
O 0.663 0.330 0.473
O 0.545 0.864 0.587
O 0.346 0.239 0.448
O 0.992 0.077 0.480
O 0.971 0.815 0.234
O 0.376 0.903 0.254
O 0.264 0.001 0.983
O 0.709 0.687 0.823
O 0.791 0.256 0.783
O 0.206 0.704 0.793
O 0.840 0.644 0.559
O 0.207 0.411 0.681
O 0.602 0.968 0.032
O 0.522 0.380 0.213
O 0.047 0.487 0.341
O 0.907 0.576 0.081
Ba has 5 to 8 O at 2.49–3.05 Å (uncounted ones from 3.02); Eu has 6 O at 2.08–2.59 Å; Se has 3 O at 1.67–1.72 Å.

The lowest states of the two searches for Ba5Eu2Se3O14, in the potential:
group  atoms  Å³/atom  meV/atom
P1        48    17.10       0.0
P1        48    16.95       4.1
P1        48    17.41       5.5
P1        48    17.18       7.0
P1        48    17.14       7.6
P1        48    17.10       9.4
P1        48    17.27      35.0
P1        48    17.10      35.4
P1        48    16.80      43.4
P1        48    16.84      44.1
P1        48    16.95      44.3
P1        48    17.06      45.9

The lowest of them:
P1; a 4.491, b 8.777, c 21.237, α 101.3, β 90.2, γ 90.2
Ba 0.093 0.435 0.505
Ba 0.123 0.600 0.910
Ba 0.130 0.222 0.112
Ba 0.119 0.530 0.723
Ba 0.084 0.375 0.305
Ba 0.091 0.983 0.519
Ba 0.123 0.121 0.910
Ba 0.123 0.707 0.097
Ba 0.120 0.026 0.710
Ba 0.052 0.847 0.318
Eu 0.624 0.409 0.013
Eu 0.622 0.829 0.809
Eu 0.626 0.927 0.014
Eu 0.621 0.311 0.808
Se 0.631 0.731 0.607
Se 0.595 0.659 0.421
Se 0.611 0.559 0.210
Se 0.586 0.261 0.613
Se 0.568 0.148 0.402
Se 0.611 0.031 0.210
O 0.122 0.820 0.791
O 0.628 0.690 0.682
O 0.566 0.377 0.224
O 0.984 0.586 0.225
O 0.623 0.576 0.819
O 0.588 0.554 0.559
O 0.590 0.316 0.374
O 0.609 0.529 0.129
O 0.623 0.937 0.911
O 0.999 0.763 0.595
O 0.124 0.418 0.022
O 0.583 0.853 0.453
O 0.628 0.186 0.053
O 0.970 0.629 0.418
O 0.120 0.314 0.800
O 0.612 0.327 0.692
O 0.637 0.899 0.141
O 0.543 0.919 0.265
O 0.621 0.051 0.770
O 0.616 0.065 0.605
O 0.521 0.654 0.343
O 0.971 0.083 0.229
O 0.622 0.308 0.911
O 0.210 0.274 0.601
O 0.127 0.936 0.032
O 0.641 0.208 0.481
O 0.628 0.663 0.003
O 0.192 0.124 0.404
Ba has 4 to 9 O at 2.55–3.46 Å (uncounted ones from 3.06); Eu has 5 or 6 O at 2.19–2.48 Å; Se has 3 O at 1.68–1.72 Å.
